# A shear to the peak of the stress for S3: Np4P3Cl7

Its self-consistent runs, the preliminary ones and those for corrections included. Energies and band edges depend on the program, functional, cutoff and k-points. A gap that is reported also takes in k-points off these meshes. This build of our DFT code has its own zero of energy, so its totals and levels can't be compared with an earlier build's, and its gaps can differ too
| Program | Functional | Cutoff (eV) | Cell | Å³/atom | k-points | Energy (eV) | Band edges on its mesh (eV) | Pressure (GPa) | Largest force (eV/Å) |
| --- | --- | --- | --- | --- | --- | --- | --- | --- | --- |
| Our DFT code | r2scan+rvv10 (spin) | 500 | Np8P6Cl14 | 24.900 | 10 | −176.86296 | −4.0638 −3.5909 | 0.172 | 0.1675 |
| Our DFT code | r2scan+rvv10 (spin) | 500 | Np8P6Cl14 | 25.037 | 16 | −176.87352 | −4.0573 −3.5110 | 0.000 | 0.0033 |
| Our DFT code | r2scan+rvv10 (spin) | 500 | Np8P6Cl14 | 25.037 | 52 | −176.87357 | −4.0568 −3.5110 | 0.000 | 0.0032 |
| Our DFT code | r2scan+rvv10 (spin) | 500 | Np8P6Cl14 | 25.037 | 31 | −176.87351 | −4.0568 −3.5110 | 0.000 | 0.0033 |
| Our DFT code | r2scan+rvv10 (spin) | 500 | Np8P6Cl14 | 25.037 | 29 | −176.86965 | −4.0593 −3.5019 | −0.037 | 0.0019 |
| Our DFT code | r2scan+rvv10 (spin) | 500 | Np8P6Cl14 | 25.287 | 29 | −176.85330 | −4.0736 −3.4901 | −0.392 | 0.0006 |
| Our DFT code | r2scan+rvv10 (spin) | 500 | Np8P6Cl14 | 25.287 | 29 | −176.84986 | −4.0856 −3.4905 | −0.464 | 0.0006 |
| Our DFT code | r2scan+rvv10 (spin) | 500 | Np8P6Cl14 | 25.287 | 29 | −176.86239 | −4.0818 −3.5067 | −0.184 | 0.0027 |
| Our DFT code | r2scan+rvv10 (spin) | 500 | Np8P6Cl14 | 24.970 | 29 | −176.86995 | −4.0532 −3.5003 | 0.005 | 0.0008 |
| Our DFT code | r2scan+rvv10 (spin) | 500 | Np8P6Cl14 | 24.978 | 29 | −176.86995 | −4.0539 −3.5002 | −0.001 | 0.0012 |
| Our DFT code | r2scan+rvv10 (spin) | 500 | Np8P6Cl14 | 24.801 | 29 | −176.81061 | −4.0464 −3.4716 | 0.097 | 0.0020 |
| Our DFT code | r2scan+rvv10 (spin) | 500 | Np8P6Cl14 | 24.922 | 29 | −176.81252 | −4.0584 −3.4740 | 0.021 | 0.0022 |
| Our DFT code | r2scan+rvv10 (spin) | 500 | Np8P6Cl14 | 25.033 | 29 | −176.81334 | −4.0693 −3.4785 | −0.002 | 0.0018 |
| Our DFT code | r2scan+rvv10 (spin) | 500 | Np8P6Cl14 | 25.038 | 29 | −176.81335 | −4.0695 −3.4785 | −0.001 | 0.0002 |
| Our DFT code | r2scan+rvv10 (spin) | 500 | Np8P6Cl14 | 25.118 | 29 | −176.66560 | −4.0886 −3.4574 | 0.322 | 0.0015 |
| Our DFT code | r2scan+rvv10 (spin) | 500 | Np8P6Cl14 | 25.752 | 29 | −176.69032 | −4.1373 −3.4877 | 0.028 | 0.0007 |
| Our DFT code | r2scan+rvv10 (spin) | 500 | Np8P6Cl14 | 25.663 | 29 | −176.69355 | −4.1302 −3.4783 | 0.006 | 0.0024 |
| Our DFT code | r2scan+rvv10 (spin) | 500 | Np8P6Cl14 | 25.667 | 29 | −176.69360 | −4.1302 −3.4780 | −0.000 | 0.0005 |
| Our DFT code | r2scan+rvv10 (spin) | 500 | Np8P6Cl14 | 26.294 | 29 | −176.57607 | −4.1745 −3.4939 | −0.082 | 0.0004 |
| Our DFT code | r2scan+rvv10 (spin) | 500 | Np8P6Cl14 | 26.141 | 29 | −176.58126 | −4.1645 −3.4824 | −0.054 | 0.0004 |
| Our DFT code | r2scan+rvv10 (spin) | 500 | Np8P6Cl14 | 26.092 | 29 | −176.58116 | −4.1621 −3.4835 | −0.002 | 0.0012 |
| Our DFT code | r2scan+rvv10 (spin) | 500 | Np8P6Cl14 | 26.092 | 29 | −176.58115 | −4.1621 −3.4834 | 0.000 | 0.0004 |
| Our DFT code | r2scan+rvv10 (spin) | 500 | Np8P6Cl14 | 25.008 | 29 | −176.84982 | −4.0605 −3.4889 | −0.030 | 0.0005 |
| Our DFT code | r2scan+rvv10 (spin) | 500 | Np8P6Cl14 | 24.962 | 29 | −176.85011 | −4.0559 −3.4878 | −0.009 | 0.0020 |
| Our DFT code | r2scan+rvv10 (spin) | 500 | Np8P6Cl14 | 24.935 | 29 | −176.85016 | −4.0537 −3.4875 | 0.000 | 0.0018 |
| Our DFT code | r2scan+rvv10 (spin) | 500 | Np8P6Cl14 | 25.353 | 29 | −176.75235 | −4.1031 −3.4756 | 0.003 | 0.0008 |
| Our DFT code | r2scan+rvv10 (spin) | 500 | Np8P6Cl14 | 25.403 | 29 | −176.75242 | −4.1072 −3.4787 | −0.002 | 0.0011 |
| Our DFT code | r2scan+rvv10 (spin) | 500 | Np8P6Cl14 | 25.386 | 29 | −176.75247 | −4.1057 −3.4781 | −0.001 | 0.0018 |
| Our DFT code | r2scan+rvv10 (spin) | 500 | Np8P6Cl14 | 25.212 | 29 | −176.78312 | −4.0890 −3.4775 | −0.006 | 0.0011 |
| Our DFT code | r2scan+rvv10 (spin) | 500 | Np8P6Cl14 | 25.211 | 29 | −176.78311 | −4.0888 −3.4777 | −0.002 | 0.0019 |
| Our DFT code | r2scan+rvv10 (spin) | 500 | Np8P6Cl14 | 25.203 | 29 | −176.78310 | −4.0882 −3.4772 | 0.004 | 0.0012 |
| Our DFT code | r2scan+rvv10 (spin) | 500 | Np8P6Cl14 | 25.206 | 29 | −176.78310 | −4.0885 −3.4773 | −0.004 | 0.0015 |
| Our DFT code | r2scan+rvv10 (spin) | 500 | Np8P6Cl14 | 25.526 | 29 | −176.72263 | −4.1183 −3.4768 | 0.004 | 0.0017 |
| Our DFT code | r2scan+rvv10 (spin) | 500 | Np8P6Cl14 | 25.539 | 29 | −176.72264 | −4.1196 −3.4778 | −0.000 | 0.0010 |
